# Powder patterns and thermal motion: K5Mn5Se3Br9, polymorph S57

DFT here is VASP in r²SCAN+rVV10.

The nominal charges in K5Mn5Se3Br9 are K +1, Mn +2, Se -2 and Br -1.

Conventional cell of polymorph S57 at 300 K, from DFT's static cell and the learned potential's expansion by zero-point and thermal motion together
| Space group | a (Å) | b | c | α (°) | β | γ |
| --- | --- | --- | --- | --- | --- | --- |
| P1 | 4.230 | 10.249 | 16.120 | 77.1 | 87.4 | 81.5 |

Its highest X-ray peaks from 2θ = 3.1° to 70°, simulated for a wavelength of 1.5406 Å and lines 0.12° wide, each given by the reflection that adds the most at its top
| h k l | d (Å) | 2θ (°) | Peak's height (highest = 100) |
| --- | --- | --- | --- |
| 0 3 2 | 3.310 | 26.92 | 85 |
| 0 3 0 | 3.297 | 27.02 | 86 |
| 0 2 −3 | 3.257 | 27.36 | 81 |
| −1 1 3 | 3.110 | 28.68 | 98 |
| 1 2 −2 | 2.980 | 29.96 | 100 |
| 1 3 3 | 2.686 | 33.33 | 78 |

Mean square displacements in S57 at 300 K, in the learned potential (Å²)
| K | Mn | Se | Br |
| --- | --- | --- | --- |
| 0.0325 | 0.0233 | 0.0216 | 0.0275 |

Limits and warnings
Texture, absorption, anomalous scattering and diffuse scattering are left out.
The peaks' angles have no error bar, since the learned potential's relaxed structure is too far from DFT's for their lines to be compared.
The neutron pattern is the nuclei's alone, with no magnetic lines.
For these phonons DFT's structure of S57 was relaxed afresh in the learned potential, which changed it by 0.7% in volume and up to 1.20 Å in an atom's place. Only the thermal motion and expansion come from the result, which can differ from the search's structure too.
In S57 52% of the rms force at 600 K isn't harmonic, so its values at that temperature and above are rough.
For K in S57 41% of the rms force isn't harmonic at 300 K, so that element's motion is rough from there.
No separate long-range electric term is added to the phonons, so the splitting of longitudinal from transverse optical modes is missing at Γ and rough near it.
Fluorescence from Mn would raise the background at this wavelength (copper Kα₁).


Relaxed in the learned potential, S57 has the same structure as S21, with no atom over 0.01 Å from its counterpart. So the thermal
  motion and expansion here are that one structure's, and can't tell those polymorphs apart.